# A search for the first reaction for F1-1: SmMgScInF11

Its self-consistent runs, the preliminary ones and those for corrections included. Energies and band edges depend on the cutoff and k-points, and different programs and functionals share no zero
| Program | Functional | Cutoff (eV) | Cell | Å³/atom | k-points | Energy (eV) | Pressure (GPa) | Largest force (eV/Å) |
| --- | --- | --- | --- | --- | --- | --- | --- | --- |
| VASP | r2scan+rvv10 (spin) | 500 | Mg2F4 | 10.788 | 20 | −42.61829 |  | 0.0567 |
| VASP | r2scan+rvv10 | 600 | Mg2F4 | 10.663 | 16 | −42.62235 | −0.072 | 0.0026 |
| VASP | r2scan+rvv10 | 600 | Mg2F4 | 10.663 | 63 | −42.62247 | −0.071 | 0.0030 |
| VASP | r2scan+rvv10 (spin, 4f in the core) | 500 | Sm4F12 | 12.897 | 10 | −224.14720 |  | 0.0607 |
| VASP | r2scan+rvv10 (4f in the core) | 600 | Sm4F12 | 12.685 | 9 | −224.14109 | 0.087 | 0.0051 |
| VASP | r2scan+rvv10 (4f in the core) | 600 | Sm4F12 | 12.685 | 24 | −224.14119 | 0.059 | 0.0050 |
| VASP | r2scan+rvv10 (spin) | 500 | Sc1F6In1 | 15.973 | 10 | −81.02735 |  | 0.0714 |
| VASP | r2scan+rvv10 | 600 | Sc1F6In1 | 13.878 | 6 | −81.07541 | 0.000 | 0.0016 |
| VASP | r2scan+rvv10 | 600 | Sc1F6In1 | 13.975 | 6 | −81.07574 | 0.011 | 0.0020 |
| VASP | r2scan+rvv10 | 600 | Sc1F6In1 | 13.975 | 36 | −81.07621 | −0.031 | 0.0010 |
| VASP | r2scan+rvv10 (spin) | 500 | In4F12 | 11.541 | 10 | −167.97081 |  | 0.0857 |
| VASP | r2scan+rvv10 | 600 | In4F12 | 11.228 | 10 | −167.97014 | −0.034 | 0.0046 |
| VASP | r2scan+rvv10 | 600 | In4F12 | 11.228 | 30 | −167.97254 | −0.008 | 0.0065 |
| VASP | r2scan+rvv10 (spin) | 500 | Sc2F6 | 16.344 | 10 | −78.19712 |  | 0.0043 |
| VASP | r2scan+rvv10 | 600 | Sc2F6 | 14.104 | 6 | −78.24207 | −0.110 | 0.0072 |
| VASP | r2scan+rvv10 | 600 | Sc2F6 | 14.142 | 6 | −78.24328 | −0.002 | 0.0001 |
| VASP | r2scan+rvv10 | 600 | Sc2F6 | 14.142 | 32 | −78.24263 | 0.025 | 0.0001 |
| VASP | r2scan+rvv10 (spin) | 500 | In2F6 | 14.579 | 10 | −83.92895 |  | 0.0014 |
| VASP | r2scan+rvv10 | 600 | In2F6 | 13.988 | 6 | −83.92768 | −0.012 | 0.0068 |
| VASP | r2scan+rvv10 | 600 | In2F6 | 13.988 | 28 | −83.92786 | −0.017 | 0.0053 |
| VASP | r2scan+rvv10 | 600 | O1H2 | 650.000 | 1 | −15.06425 | −0.002 | 0.0013 |
| VASP | r2scan+rvv10 | 600 | O1H2 | 650.000 | 1 | −15.06426 | −0.002 | 0.0012 |
| VASP | r2scan+rvv10 (spin) | 500 | H24O12 | 7.553 | 6 | −189.25167 |  | 0.1471 |
| VASP | r2scan+rvv10 | 600 | H24O12 | 7.623 | 6 | −189.36404 | 0.038 | 0.0118 |
| VASP | r2scan+rvv10 | 600 | H24O12 | 7.623 | 16 | −189.36405 | −0.232 | 0.0119 |
| VASP | r2scan+rvv10 (spin) | 500 | H24O12 | 7.799 | 6 | −189.14530 |  | 0.1302 |
| VASP | r2scan+rvv10 | 600 | H24O12 | 7.701 | 6 | −189.29033 | 0.054 | 0.0072 |
| VASP | r2scan+rvv10 | 600 | H24O12 | 7.701 | 18 | −189.29000 | −0.189 | 0.0077 |
| VASP | r2scan+rvv10 (spin) | 500 | H8O4 | 6.227 | 12 | −63.04217 |  | 0.1829 |
| VASP | r2scan+rvv10 | 600 | H8O4 | 6.065 | 12 | −63.09342 | 0.128 | 0.0228 |
| VASP | r2scan+rvv10 | 600 | H8O4 | 6.065 | 40 | −63.09322 | −0.156 | 0.0229 |
| VASP | r2scan+rvv10 (spin) | 500 | In2F6O6H12 | 9.824 | 12 | −178.99638 |  | 0.1017 |
| VASP | r2scan+rvv10 | 600 | In2F6O6H12 | 9.811 | 8 | −179.01292 | −0.007 | 0.0138 |
| VASP | r2scan+rvv10 | 600 | In2F6O6H12 | 9.811 | 30 | −179.01349 | −0.128 | 0.0134 |
| VASP | r2scan+rvv10 (spin) | 500 | Mg2F4 | 10.794 | 15 | −42.63151 |  | 0.0286 |
| VASP | r2scan+rvv10 | 600 | Mg2F4 | 10.663 | 12 | −42.62252 | −0.068 | 0.0003 |
| VASP | r2scan+rvv10 | 600 | Mg2F4 | 10.663 | 42 | −42.62253 | −0.066 | 0.0005 |
| VASP | r2scan+rvv10 (spin) | 500 | In2O2F4H2 | 11.087 | 17 | −95.88196 |  | 0.0620 |
| VASP | r2scan+rvv10 | 600 | In2O2F4H2 | 11.093 | 12 | −95.87470 | −0.015 | 0.0060 |
| VASP | r2scan+rvv10 | 600 | In2O2F4H2 | 11.093 | 48 | −95.87563 | −0.105 | 0.0040 |
| VASP | r2scan+rvv10 (spin) | 500 | Sc2H24O10F10 | 9.293 | 6 | −275.34501 |  | 0.1639 |
| VASP | r2scan+rvv10 | 600 | Sc2H24O10F10 | 8.868 | 5 | −275.50489 | 0.026 | 0.0272 |
| VASP | r2scan+rvv10 | 600 | Sc2H24O10F10 | 8.868 | 21 | −275.50509 | −0.133 | 0.0270 |
